# The study of a defect for F2-1: NaZn6Cu6Ag5I24

Its self-consistent runs, the preliminary ones and those for corrections included. Energies and band edges depend on the cutoff and k-points, and different programs and functionals share no zero. A gap that is reported also takes in k-points off these meshes
| Program | Functional | Cutoff (eV) | Cell | Å³/atom | k-points | Energy (eV) | Band edges on its mesh (eV) | Pressure (GPa) | Largest force (eV/Å) |
| --- | --- | --- | --- | --- | --- | --- | --- | --- | --- |
| Our DFT code | r2scan+rvv10 | 500 | Na1Ag5Cu6Zn6I24 | 32.417 | 6 | −279869.48540 | 6.2559 8.4337 | 0.126 | 0.0201 |
| Our DFT code | r2scan+rvv10 | 500 | Na1Ag5Cu6Zn6I24 | 32.594 | 6 | −279869.48887 | 6.1870 8.3550 | 0.002 | 0.0074 |
| Our DFT code | r2scan+rvv10 | 500 | Na1Ag5Cu6Zn6I24 | 32.594 | 19 | −279869.49553 | 6.1867 8.3549 | −0.000 | 0.0073 |
| Our DFT code | r2scan (the frozen core as stored) | 500 | Na1Ag5Cu6Zn6I24 | 32.594 | 6 | −279942.96826 | 6.2060 8.4218 | 0.834 | 0.0175 |
| Our DFT code | r2scan (the frozen core as stored) | 500 | Na1Ag5Cu6Zn6I24 | 32.594 | 19 | −279942.97449 | 6.2058 8.4217 | 0.833 | 0.0172 |
| Our DFT code | r2scan (the frozen core as stored) | 500 | Na1Ag5Cu6Zn6I24 | 32.594 | 19 | −279942.97449 | 6.2058 8.4217 |  |  |
| Our DFT code | hse06 (the frozen core as stored) | 500 | Na1Ag5Cu6Zn6I24 | 32.594 | 6 | −279559.00923 | 5.4970 8.6008 |  |  |
| Our DFT code | r2scan (the frozen core as stored) | 500 | Na1Ag5Cu6Zn6I24 | 32.594 | 10 | −279942.97395 | 6.2058 8.4217 | 0.833 | 0.0172 |
| VASP | r2scan | 330 | Na1Ag5Cu6Zn6I24 | 32.594 | 10 | −838.75652 |  | 0.733 | 0.0217 |
| VASP | r2scan+rvv10 | 330 | Na1Ag5Cu6Zn6I24 | 32.594 | 10 | −826.65453 |  | 0.025 | 0.0194 |
| Our DFT code | r2scan | 500 | Na1Ag5Cu6Zn6I24 | 32.594 | 6 | −279942.98393 | 6.2064 8.4238 | 0.836 | 0.0176 |
| Our DFT code | r2scan | 500 | Na1Ag5Cu6Zn6I24 | 32.594 | 19 | −279942.99015 | 6.2062 8.4237 | 0.834 | 0.0173 |
| Our DFT code | r2scan | 500 | Na1Ag5Cu6Zn6I24 | 32.594 | 6 | −279942.98393 | 6.2064 8.4238 |  |  |
| Our DFT code | r2scan | 500 | Na1Ag5Cu6Zn6I24 | 32.594 | 10 | −279942.98961 | 6.2063 8.4237 |  |  |
| VASP | r2scan+rvv10 | 330 | Ag1 | 17.278 | 104 | −21.04334 |  | −2.380 | 0.0000 |
| VASP | r2scan+rvv10 | 330 | Cu1 | 11.438 | 145 | −10.54021 |  | −0.856 | 0.0000 |
| VASP | r2scan+rvv10 | 330 | Na1 | 37.656 | 56 | −3.27556 |  | −0.249 | 0.0000 |
| VASP | r2scan+rvv10 | 330 | Zn2 | 14.347 | 150 | −17.12665 |  | −1.318 | 0.0000 |
| Our DFT code | r2scan+rvv10 (spin) | 500 | Ag4I4 | 34.133 | 10 | −60514.62184 | 6.2048 8.1819 | −0.889 | 0.0617 |
| Our DFT code | r2scan+rvv10 | 500 | Ag4I4 | 31.757 | 10 | −60514.68751 | 7.1935 9.0744 | 0.088 | 0.0246 |
| Our DFT code | r2scan+rvv10 | 500 | Ag4I4 | 31.819 | 10 | −60514.68818 | 7.1564 9.0379 | −0.015 | 0.0038 |
| Our DFT code | r2scan+rvv10 | 500 | Ag4I4 | 31.819 | 24 | −60514.69404 | 7.1554 9.0375 | −0.031 | 0.0024 |
| Our DFT code | r2scan+rvv10 (spin) | 500 | Cu4I5 | 29.378 | 9 | −64152.40111 |  | −0.901 | 0.0355 |
| Our DFT code | r2scan+rvv10 | 500 | Cu4I5 | 28.520 | 15 | −64152.41991 |  | −0.016 | 0.0165 |
| Our DFT code | r2scan+rvv10 (spin) | 420 | Cu4I5 | 28.520 | 15 | −64152.39009 |  | −0.021 | 0.0164 |
| Our DFT code | r2scan+rvv10 | 420 | Cu4I5 | 28.520 | 15 | −64152.39009 |  | −0.020 | 0.0164 |
| Our DFT code | r2scan+rvv10 (spin) | 420 | Cu4I5 | 28.520 | 25 | −64152.39009 |  | −0.021 | 0.0164 |
| Our DFT code | r2scan+rvv10 (spin) | 420 | Cu4I5 | 28.520 | 41 | −64152.39009 |  | −0.021 | 0.0164 |
| Our DFT code | r2scan+rvv10 | 500 | Cu4I5 | 28.520 | 56 | −64152.41460 |  | −0.014 | 0.0161 |
| Our DFT code | r2scan+rvv10 (spin) | 420 | Cu4I5 | 28.520 | 15 | −64152.31814 |  | 0.154 | 0.0209 |
| Our DFT code | r2scan+rvv10 (spin) | 500 | Na1I1 | 33.328 | 10 | −9017.05692 | 2.8512 7.2571 | −0.331 | 0.0000 |
| Our DFT code | r2scan+rvv10 | 500 | Na1I1 | 33.001 | 10 | −9017.05794 | 2.9444 7.3819 | −0.156 | 0.0000 |
| Our DFT code | r2scan+rvv10 | 500 | Na1I1 | 33.001 | 29 | −9017.05867 | 2.9436 7.3815 | −0.164 | 0.0000 |
| Our DFT code | r2scan+rvv10 (spin) | 500 | Zn16I32 | 40.875 | 3 | −294054.61516 | 2.6645 6.1622 | −0.680 | 0.0307 |
| Our DFT code | r2scan+rvv10 | 500 | Zn16I32 | 36.257 | 3 | −294055.22135 | 4.1453 7.3949 | 0.023 | 0.0216 |
| Our DFT code | r2scan+rvv10 | 500 | Zn16I32 | 36.257 | 3 | −294055.22135 | 4.1453 7.3949 | 0.023 | 0.0215 |
| Our DFT code | r2scan+rvv10 | 500 | Zn16I32 | 36.257 | 6 | −294055.22226 | 4.1453 7.3949 | 0.023 | 0.0214 |

Its other runs
| Program | Run | Functional | Cutoff or basis | Atoms | k-mesh | Charge | Energy (eV) | Levels round the gap (eV) |
| --- | --- | --- | --- | --- | --- | --- | --- | --- |
| VASP | supercell | pbesol | 300 eV | 84 | one point |  | −222.47614 | 2.808 2.867 5.116 5.445 |
| VASP | supercell | pbesol | 300 eV | 83 | one point | +1 | −222.40369 | 2.708 2.761 4.809 5.119 |
| VASP | supercell | pbesol | 300 eV | 83 | one point | +1 | −222.34452 | 2.700 2.752 4.848 5.110 |
| VASP | supercell | pbesol | 300 eV | 83 | one point | +1 | −222.29218 | 2.701 2.758 4.878 5.149 |
| VASP | supercell | pbesol | 300 eV | 83 | one point | -1 | −215.19862 | 2.772 3.014 4.976 5.245 |
| VASP | supercell | pbesol | 300 eV | 83 | one point | -1 | −215.19881 | 2.771 3.014 4.975 5.245 |
| VASP | supercell | pbesol | 300 eV | 83 | one point | -1 | −215.19820 | 2.770 3.015 4.974 5.246 |
| VASP | supercell | pbesol | 300 eV | 83 | one point |  | −218.13395 | 2.758 4.134 5.014 5.263; 2.716 2.765 4.388 5.030 |
| VASP | supercell | pbesol | 300 eV | 83 | one point |  | −218.25231 | 2.720 2.857 4.988 5.196; 2.678 2.728 3.136 5.004 |
| VASP | supercell | pbesol | 300 eV | 83 | one point |  | −218.13675 | 2.754 4.119 5.014 5.266; 2.709 2.761 4.370 5.030 |
| VASP | supercell | r2scan+rvv10 | 330 eV | 84 | one point |  | −1653.36994 | 2.723 2.790 5.466 5.764 |
| VASP | supercell | r2scan+rvv10 | 330 eV | 83 | one point | +1 | −1630.26710 | 2.629 2.686 5.106 5.436 |
| VASP | supercell | r2scan+rvv10 | 330 eV | 83 | one point | -1 | −1623.38931 | 2.698 2.924 5.311 5.560 |
| VASP | supercell | r2scan+rvv10 | 330 eV | 83 | one point |  | −1626.41058 | 2.639 2.685 5.316 5.485; 2.596 2.652 3.224 5.342 |
| VASP | supercell | pbesol | 300 eV | 84 | one point |  | −222.47415 | 2.808 2.868 5.116 5.444 |
| VASP | supercell | r2scan+rvv10 | 330 eV | 83 | one point | +1 | −1629.05537 | 2.558 2.596 2.689 5.306 |

Further known sources of error: forms, sites, paths or phases that the search missed.
